# The study of a defect in HSE06 for F1-1: CsAl3HgH12

Its self-consistent runs, the preliminary ones and those for corrections included. Energies and band edges depend on the cutoff and k-points, and different programs and functionals share no zero. A gap that is reported also takes in k-points off these meshes
| Program | Functional | Cutoff (eV) | Cell | Å³/atom | k-points | Energy (eV) | Band edges on its mesh (eV) | Pressure (GPa) | Largest force (eV/Å) |
| --- | --- | --- | --- | --- | --- | --- | --- | --- | --- |
| Our DFT code | r2scan+rvv10 | 500 | Cs2Hg2Al6H24 | 12.376 | 14 | −42642.21901 | 2.6875 5.7186 | −0.008 | 0.0752 |
| Our DFT code | r2scan+rvv10 | 500 | Cs2Hg2Al6H24 | 12.367 | 14 | −42642.22652 | 2.7399 5.6606 | 0.005 | 0.0084 |
| Our DFT code | r2scan+rvv10 | 500 | Cs2Hg2Al6H24 | 12.367 | 50 | −42642.22717 | 2.7400 5.6519 | 0.003 | 0.0085 |
| Our DFT code | r2scan (the frozen core as stored) | 500 | Cs2Hg2Al6H24 | 12.367 | 14 | −42656.46709 | 2.7450 5.7076 | 0.402 | 0.0770 |
| Our DFT code | r2scan (the frozen core as stored) | 500 | Cs2Hg2Al6H24 | 12.367 | 50 | −42656.46772 | 2.7450 5.6989 | 0.400 | 0.0772 |
| Our DFT code | r2scan (the frozen core as stored) | 500 | Cs2Hg2Al6H24 | 12.367 | 50 | −42656.46772 | 2.7450 5.6989 |  |  |
| Our DFT code | hse06 (the frozen core as stored) | 500 | Cs2Hg2Al6H24 | 12.367 | 14 | −42596.39902 | 2.5505 5.7848 |  |  |
| Our DFT code | r2scan (the frozen core as stored) | 500 | Cs2Hg2Al6H24 | 12.367 | 26 | −42656.46776 | 2.7450 5.7202 | 0.400 | 0.0772 |
| VASP | r2scan | 330 | Cs2Hg2Al6H24 | 12.367 | 26 | −275.68814 |  | −0.758 | 0.0286 |
| VASP | r2scan+rvv10 | 330 | Cs2Hg2Al6H24 | 12.367 | 26 | −272.99437 |  | −1.205 | 0.0477 |
| Our DFT code | r2scan | 500 | Cs2Hg2Al6H24 | 12.367 | 14 | −42656.48897 | 2.7488 5.7119 | 0.489 | 0.0767 |
| Our DFT code | r2scan | 500 | Cs2Hg2Al6H24 | 12.367 | 50 | −42656.48960 | 2.7488 5.7032 | 0.488 | 0.0769 |
| Our DFT code | r2scan | 500 | Cs2Hg2Al6H24 | 12.367 | 14 | −42656.48897 | 2.7488 5.7119 |  |  |
| Our DFT code | r2scan | 500 | Cs2Hg2Al6H24 | 12.367 | 23 | −42656.48953 | 2.7488 5.7235 |  |  |

Its other runs
| Program | Run | Functional | Cutoff or basis | Atoms | k-mesh | Charge | Energy (eV) | Levels round the gap (eV) |
| --- | --- | --- | --- | --- | --- | --- | --- | --- |
| VASP | supercell | pbesol | 300 eV | 68 | one point |  | −215.69290 | 0.119 0.318 3.091 3.504 |
| VASP | supercell | pbesol | 300 eV | 67 | one point | -1 | −211.28318 | −0.192 −0.015 2.746 3.155 |
| VASP | supercell | pbesol | 300 eV | 67 | one point | -1 | −211.36144 | −0.190 −0.014 2.880 3.208 |
| VASP | supercell | pbesol | 300 eV | 67 | one point | +1 | −212.83752 | −0.211 −0.029 2.000 2.748 |
| VASP | supercell | pbesol | 300 eV | 67 | one point | +1 | −213.19052 | −0.289 −0.115 2.080 2.847 |
| VASP | supercell | pbesol | 300 eV | 67 | one point | -1 | −211.43113 | −0.123 −0.057 3.038 3.265 |
| VASP | supercell | pbesol | 300 eV | 67 | one point | +1 | −213.57602 | −0.246 −0.026 2.029 3.089 |
| VASP | supercell | pbesol | 300 eV | 67 | one point |  | −211.98400 | −0.090 1.062 2.992 3.075; −0.263 −0.042 1.286 3.068 |
| VASP | supercell | pbesol | 300 eV | 67 | one point |  | −211.99016 | −0.081 1.047 3.004 3.053; −0.276 −0.030 1.274 3.079 |
| VASP | supercell | pbesol | 300 eV | 67 | one point |  | −211.98427 | −0.091 1.046 2.991 3.077; −0.271 −0.042 1.271 3.067 |
| VASP | supercell | r2scan+rvv10 | 330 eV | 68 | one point |  | −545.80658 | −0.183 0.041 3.359 3.731 |
| VASP | supercell | r2scan+rvv10 | 330 eV | 67 | one point | -1 | −517.50585 | −0.417 −0.366 3.238 3.467 |
| VASP | supercell | r2scan+rvv10 | 330 eV | 67 | one point | +1 | −519.09001 | −0.551 −0.296 2.045 3.234 |
